# Excerpts of the magnetic runs: Ce2CuSi3S9F (part 1 of 4)

The nominal charges in Ce2CuSi3S9F are Ce +3, Cu +1, Si +4, S -2 and F -1.

Starting structure, polymorph S101 (state S87), as r²SCAN+rVV10 relaxed it
atoms  volume (Å³ an atom)
16     22.127

Our DFT code, linear response in r²SCAN+U, polymorph S101, in a first state, with U in = Ce 4.0 eV, cell repeated 2×2×1
Crystal: 64 atoms, lattice volume = 1416.138 Å³
The response gave no U.

Mean energy of the shell's filled levels (eV), polymorph S101, and the U at which r²SCAN+U meets HSE06: U in + (HSE06 − at U in) / (at U in + 1 − at U in)
element  measured from                      HSE06  at U in  at U in + 1  U (eV)
Ce       the mean of the filled S p levels  1.835  0.956    0.414        2.38

Our DFT code, linear response in r²SCAN+U, polymorph S101, in the lowest state of an earlier search, with U in = Ce 2.38 eV, cell repeated 2×2×1
Crystal: 64 atoms, lattice volume = 1416.138 Å³
Ce (atom 14 and its equivalents): n₀ = 1.1551, χ₀ = -0.0719 eV⁻¹, χ = -0.0551 eV⁻¹, U = 4.240 eV
Ce (atom 15 and its equivalents): n₀ = 1.1714, χ₀ = -0.0797 eV⁻¹, χ = -0.0593 eV⁻¹, U = 4.323 eV

Our DFT code, linear response in r²SCAN+U, polymorph S101, in the lowest state of an earlier search, with U in = Ce 4.28 eV, cell repeated 2×2×1
Crystal: 64 atoms, lattice volume = 1416.138 Å³
Ce (atom 14 and its equivalents): n₀ = 1.1130, χ₀ = -0.0428 eV⁻¹, χ = -0.0371 eV⁻¹, U = 3.581 eV
Ce (atom 15 and its equivalents): n₀ = 1.1253, χ₀ = -0.0484 eV⁻¹, χ = -0.0410 eV⁻¹, U = 3.718 eV

Our DFT code, linear response in r²SCAN+U, polymorph S101, in the lowest state of the search below, with U in = Ce 3.65 eV, cell repeated 2×2×1
Crystal: 64 atoms, lattice volume = 1416.138 Å³
Ce (atom 14 and its equivalents): n₀ = 1.1252, χ₀ = -0.0504 eV⁻¹, χ = -0.0423 eV⁻¹, U = 3.788 eV
Ce (atom 15 and its equivalents): n₀ = 1.1388, χ₀ = -0.0569 eV⁻¹, χ = -0.0465 eV⁻¹, U = 3.919 eV

U by element, polymorph S101. The U used comes from the state before the last search, as the mean over that element's sites, and the last column is how far it moves when recalculated in that search's lowest state
element  U used (eV)  from             change (eV)
Ce       3.65         linear response  0.2

Occupation-matrix control in r²SCAN+U, polymorph S101, Ce with 1 electrons: 11 of 11 starts converged (its two orbital bases give 11 distinct high-spin fillings), and the lowest 10 are listed.
  
start                above lowest (eV an ion)  gap (eV)  moments (μB)
↑ yz2, ↓ none        0.0000                    2.34      Ce +0.99,+0.99
↑ xz2, ↓ none        0.0000                    2.31      Ce +0.99,+0.99
↑ x3, ↓ none         0.0000                    2.34      Ce +0.99,+0.99
↑ y(3x2-y2), ↓ none  0.0000                    2.31      Ce +0.99,+0.99
↑ z3, ↓ none         0.0000                    2.31      Ce +0.99,+0.99
↑ x(y2-z2), ↓ none   0.0001                    2.31      Ce +0.99,+0.99
↑ y3, ↓ none         0.0001                    2.32      Ce +0.99,+0.99
↑ y(z2-x2), ↓ none   0.0010                    2.30      Ce +0.99,+0.99
↑ z(x2-y2), ↓ none   0.0109                    2.31      Ce +0.99,+0.99
↑ xyz, ↓ none        0.1039                    2.27      Ce +0.98,+0.98

The routes to the ground state at that U, polymorph S101. Each is named for its start, which the run is free to leave. The fillings tried have the nominal charge's count of electrons, or one within an electron of it. Where none of them beat the state that the search began with, an element's lowest filling is that state's
route                          E (eV)         gap (eV)  moments (μB)
lowest of all                  -30708.85048   2.338     Ce +0.99,+0.99
each element's lowest filling  -30708.85048   2.338     Ce +0.99,+0.99
Our code's search              -30708.85048   2.375     Ce -0.99,+0.99
U-ramping                      not converged            none

Unlike fillings after relaxation of the cell and atoms in r²SCAN+U+D4, polymorph S101. The spin orders are calculated on filling 2
state      atoms  volume (Å³ an atom)  space group  E (eV)        gap (eV)  moments (μB)
filling 1  16     22.351               P1           -30710.7452   2.324     Ce +0.99,+0.99
filling 2  16     22.356               P1           -30710.74537  2.327     Ce +0.99,+0.99

The primitive cell to which the supercells and wavevectors below refer, and its spins, polymorph S101
a =   5.5500   0.0033   0.0012  (Å; length 5.550)
b =   0.1003   6.4192  -0.0083  (Å; length 6.420)
c =  -2.7832   0.4012  10.0391  (Å; length 10.425)
element  fractional position   moment (μB)
Ce       0.7760 0.1432 0.9379  +0.99
Ce       0.1422 0.6700 0.6868  +0.99

Collinear spin orders in r²SCAN+U, polymorph S101, with the occupation matrices held (which in tests changed such energies by up to about a third): the lowest 14 of 22, each against parallel spins in its own supercell (rows of the matrix on the primitive cell)
supercell    spins     above parallel (meV a primitive cell)  gap (eV)
100/020/001  uudd      -0.065                                 2.33
100/011/002  uudd      -0.050                                 2.33
101/011/004  uududdud  -0.028                                 2.37
110/020/001  uddu      -0.022                                 2.35
100/010/002  uudd      -0.015                                 2.31
110/021/002  uuddduud  -0.014                                 2.38
101/011/002  uddu      -0.011                                 2.36
101/011/002  uudd      -0.007                                 2.36
100/011/002  uddu      -0.002                                 2.34
110/021/002  uudduudd  0.001                                  2.37
110/021/002  udduuddu  0.004                                  2.38
110/020/001  uudd      0.008                                  2.37
100/020/001  uddu      0.008                                  2.34
101/010/002  uddu      0.015                                  2.33

The order that is called the lowest from here on, polymorph S101
uudd in 100/011/002
It lies 0.015 meV a primitive cell above uudd in 100/020/001, and is taken because a near-tie goes to the earlier supercell in a fixed list, and to parallel spins.

Heisenberg fit, E = −Σ J s·s′ over pairs of unit spins within 8.74 Å, polymorph S101: 22 orders, rms energy 0.029 meV, rms miss of an order that is left out 0.014 meV
pair   distance (Å)  pairs a cell  J (meV)         error (meV)
Ce–Ce  4.84–4.84     1             -0.002          0.002
Ce–Ce  4.94–4.94     1             -0.006          0.002
Ce–Ce  4.98–4.99     2             0.011           0.002
Ce–Ce  5.55–5.55     2             0.005           0.001
Ce–Ce  6.42–6.42     2             -0.010          0.001
Ce–Ce  8.00–8.00     1             not determined
Ce–Ce  8.37–8.37     1             not determined
Ce–Ce  8.42–8.42     2             not determined
Ce–Ce  8.55–8.55     2             not determined

Our DFT code, HSE06, polymorph S101, the lowest order, run in supercell 100/011/002
Crystal: 32 atoms, lattice volume = 715.400 Å³
Magnetization: 0.0000 μB (116.0000 up, 116.0000 down)
Absolute magnetization: 4.3076 μB (∫|ρ↑−ρ↓|, with the PAW one-centre terms)
E sigma→0 (E₀):  -61282.755499 eV

Our DFT code, HSE06, polymorph S101, a rival (uu in 100/010/001), run in supercell 100/011/002
Crystal: 32 atoms, lattice volume = 715.400 Å³
Magnetization: 4.0000 μB (118.0000 up, 114.0000 down)
Absolute magnetization: 4.3276 μB (∫|ρ↑−ρ↓|, with the PAW one-centre terms)
E sigma→0 (E₀):  -61282.755539 eV

That rival above the lowest order, polymorph S101. It is the closest among the orders that fit one supercell with the lowest, kept their moments before the hybrid and differ from it in the fitted pairs' alignments. The hybrid's difference is rounded to a hundredth of a meV
functional  meV a primitive cell
r²SCAN+U    0.050
HSE06       -0.020
other orders that lie below that rival in r²SCAN+U and weren't run in HSE06: 8, the nearest within 0.015 meV of the lowest

No Monte Carlo for polymorph S101, as the fit doesn't determine the couplings: the orders' rms energy is under a tenth of a meV
range of the orders' energies, a spin, over k_B (K): 0.702

The lowest order after its own relaxation in r²SCAN+U+D4, polymorph S101. A supercell has its own k-mesh, so this energy doesn't compare with the primitive cell's
state         atoms  volume (Å³ an atom)  space group  E (eV)        gap (eV)  moments (μB)
lowest order  32     22.356               P1           -61421.51287  2.387     Ce +0.99,+0.99,-0.99,-0.99



Our DFT code, the run with spin–orbit coupling, polymorph S101. Fully relativistic potentials give this energy a zero of its own.
  R²SCAN+U gives a shell that isn't half full too little orbital moment, in an f shell by several times, so its orbital and total
  moments here are unreliable
Magnetization: |M| = 0.0000 μB,  M = (+0.0000, -0.0000, +0.0000) μB
E sigma→0 (E₀):  -61349.496535 eV
Magnetization: |M| = 0.0000 μB,  M = (-0.0000, -0.0000, +0.0000) μB
E sigma→0 (E₀):  -61349.531343 eV
--- Hubbard shell moments (per corrected site; Tr N in electrons; μ in μ_B) ---
  shell 0 (Ce): Tr N=1.1213  μ_S=(+0.9978, -0.0001, -0.0000)  μ_L=(-0.2048, +0.0028, +0.0020)  μ=(+0.7930, +0.0027, +0.0020)
  shell 1 (Ce): Tr N=1.1296  μ_S=(+0.9964, -0.0000, +0.0001)  μ_L=(-0.1932, -0.0024, -0.0020)  μ=(+0.8032, -0.0024, -0.0020)
  shell 2 (Ce): Tr N=1.1213  μ_S=(-0.9978, +0.0001, +0.0000)  μ_L=(+0.2048, -0.0028, -0.0020)  μ=(-0.7930, -0.0027, -0.0020)
  shell 3 (Ce): Tr N=1.1296  μ_S=(-0.9964, +0.0000, -0.0001)  μ_L=(+0.1932, +0.0024, +0.0020)  μ=(-0.8032, +0.0024, +0.0020)

Our DFT code, high-frequency dielectric tensor by linear response in HSE06, polymorph S101, and the hybrid's share of exact exchange
  4.787   -0.002    0.130
 -0.002    5.148    0.020
  0.129    0.020    5.140
3 / trace = 3 / 15.075 = 0.199
Our DFT code warned that the k-mesh looks too coarse for this response.

On the structure relaxed in r2SCAN+EpsX+D4, polymorph S101 (32 atoms, P1, 22.078 Å³ an atom). The gaps are between the points of a coarse k-mesh, and so are upper limits
method and order                E (eV)        gap (eV)  net moment (μB)  moments (μB)
r2SCAN+EpsX+D4, lowest order    -61414.43981  3.85      0.0              Ce +0.99,+0.99,-0.99,-0.99
r2SCAN+EpsX+D4, parallel spins  -61414.43985  3.814     4.0              Ce +0.99,+0.99,+0.99,+0.99
HSE06+D4, lowest order          -61291.52024  3.35      0.0              Ce +0.98,+0.98,-0.98,-0.98

The lowest order's own cell after that relaxation, and its moments over 0.3 μB, polymorph S101
a =  -5.5319  -0.0104   0.0010  (Å; length 5.532)
b =  -2.6461   6.0060  -9.9955  (Å; length 11.958)
c =   2.6692  -6.7811  -9.9621  (Å; length 12.343)
element  fractional position   moment (μB)
Ce       0.1178 0.1034 0.9596  +0.99
Ce       0.3645 0.4916 0.8214  +0.99
Ce       0.6178 0.6034 0.4596  -0.99
Ce       0.8645 0.9917 0.3214  -0.99

Starting structure, polymorph S103, from a relaxation in r²SCAN+rVV10 that didn't meet its tolerances
atoms  volume (Å³ an atom)
32     22.253

Our DFT code, linear response in r²SCAN+U, polymorph S103, in a first state, with U in = Ce 4.0 eV, cell repeated 2×1×1
Crystal: 64 atoms, lattice volume = 1424.211 Å³
The response gave no U.

Mean energy of the shell's filled levels (eV), polymorph S103, and the U at which r²SCAN+U meets HSE06: U in + (HSE06 − at U in) / (at U in + 1 − at U in)
element  measured from                      HSE06  at U in  at U in + 1  U (eV)
Ce       the mean of the filled S p levels  1.777  0.906    0.362        2.4

Our DFT code, linear response in r²SCAN+U, polymorph S103, in the lowest state of the search below, with U in = Ce 2.4 eV, cell repeated 2×1×1
Crystal: 64 atoms, lattice volume = 1424.211 Å³
The response gave no U.

Mean energy of the shell's filled levels (eV), polymorph S103, and the U at which r²SCAN+U meets HSE06: U in + (HSE06 − at U in) / (at U in + 1 − at U in)
element  measured from                      HSE06  at U in  at U in + 1  U (eV)
Ce       the mean of the filled S p levels  1.777  1.79     1.237        2.42

U by element, polymorph S103. The U used comes from the state before the last search, as the mean over that element's sites, and the last column is how far it moves when recalculated in that search's lowest state
element  U used (eV)  from              change (eV)
Ce       2.4          matched to HSE06  0.02

Occupation-matrix control in r²SCAN+U, polymorph S103, Ce with 1 electrons: 11 of 11 starts converged, and the lowest 11 end within 1 meV an ion of each other.
  
above lowest (eV an ion)  gap (eV)  moments (μB)
0.0000                    1.87      Ce |m| 0.99 to 1.00

The routes to the ground state at that U, polymorph S103. Each is named for its start, which the run is free to leave. The fillings tried have the nominal charge's count of electrons, or one within an electron of it. Where none of them beat the state that the search began with, an element's lowest filling is that state's
route                          E (eV)         gap (eV)  moments (μB)
lowest of all                  -61418.06751   1.869     Ce +1.00,+0.99,+1.00,+0.99
each element's lowest filling  -61418.0675    1.868     Ce +1.00,+0.99,+1.00,+0.99
Our code's search              -61418.06738   1.873     Ce -1.00,-0.99,-1.00,+0.99
U-ramping                      not converged            none

The state that goes on, after relaxation of the cell and atoms in r²SCAN+U+D4, polymorph S103
state      atoms  volume (Å³ an atom)  space group  E (eV)        gap (eV)  moments (μB)
filling 1  32     22.323               Cc           -61421.83123  1.867     Ce +1.00,+0.99,+1.00,+0.99

The primitive cell to which the supercells and wavevectors below refer, and its spins, polymorph S103
a =   0.0003  -5.5315  -0.0004  (Å; length 5.531)
b = -10.0700   2.7663  -0.0003  (Å; length 10.443)
c =   0.1655  -0.0009 -12.8243  (Å; length 12.825)
element  fractional position   moment (μB)
Ce       0.2617 0.5218 0.5579  +1.00
Ce       0.6469 0.2690 0.8013  +0.99
Ce       0.2604 0.5218 0.0580  +1.00
Ce       0.6208 0.2689 0.3013  +0.99

Collinear spin orders in r²SCAN+U, polymorph S103, with the occupation matrices held (which in tests changed such energies by up to about a third): the lowest 14 of 24, each against parallel spins in its own supercell (rows of the matrix on the primitive cell)
supercell    spins         above parallel (meV a primitive cell)  gap (eV)
100/020/001  uuuudddd      -0.067                                 1.88
120/030/001  uuuuuddddddu  0.103                                  1.88
120/030/001  uuuuuddddudd  0.126                                  1.88
100/010/001  uddu          0.135                                  1.88
100/010/001  uudd          0.136                                  1.88
100/020/001  uudddduu      0.138                                  1.88
100/020/001  udduduud      0.147                                  1.88
100/010/001  uuud          0.161                                  1.87
100/010/001  uudu          0.180                                  1.87
120/030/001  udduudddduuu  0.194                                  1.88
120/030/001  uuddudddduuu  0.197                                  1.88
110/020/001  uuuddddu      0.211                                  1.88
110/020/001  uudddduu      0.218                                  1.88
110/020/001  udduduud      0.220                                  1.88

The order that is called the lowest from here on, polymorph S103
uuuudddd in 100/020/001

Heisenberg fit, E = −Σ J s·s′ over pairs of unit spins within 8.79 Å, polymorph S103: 24 orders, rms energy 0.243 meV, rms miss of an order that is left out 0.021 meV
pair   distance (Å)  pairs a cell  J (meV)         error (meV)
Ce–Ce  4.87–4.87     2             0.031           0.002
Ce–Ce  4.93–4.95     4             0.026           0.001
Ce–Ce  5.02–5.02     2             0.037           0.002
Ce–Ce  5.53–5.53     4             0.009           0.001
Ce–Ce  6.41–6.41     4             -0.009          0.001
Ce–Ce  8.11–8.11     2             -0.008          0.002
Ce–Ce  8.25–8.25     2             -0.006          0.002
Ce–Ce  8.37–8.38     2             -0.000          0.002
Ce–Ce  8.46–8.47     4             -0.000          0.001
Ce–Ce  8.56–8.56     2             not determined

Our DFT code, HSE06, polymorph S103, the lowest order, run in supercell 100/020/001
Crystal: 64 atoms, lattice volume = 1428.654 Å³
Magnetization: 0.0000 μB (232.0000 up, 232.0000 down)
Absolute magnetization: 8.6354 μB (∫|ρ↑−ρ↓|, with the PAW one-centre terms)
E sigma→0 (E₀):  -122565.448218 eV

Our DFT code, HSE06, polymorph S103, a rival (uuuu in 100/010/001), run in supercell 100/020/001
Crystal: 64 atoms, lattice volume = 1428.654 Å³
Magnetization: 8.0000 μB (236.0000 up, 228.0000 down)
Absolute magnetization: 8.6493 μB (∫|ρ↑−ρ↓|, with the PAW one-centre terms)
E sigma→0 (E₀):  -122565.448186 eV

That rival above the lowest order, polymorph S103. It is the closest among the orders that fit one supercell with the lowest, kept their moments before the hybrid and differ from it in the fitted pairs' alignments. The hybrid's difference is rounded to a hundredth of a meV
functional  meV a primitive cell
r²SCAN+U    0.067
HSE06       0.020

Classical Monte Carlo on the fitted couplings, without anisotropy, polymorph S103. Those that aren't determined keep the damped fit's own values. The order parameter m is the root of the spins' share in their strongest wavevector, and the other columns are the largest cell's. χ is from the net moment's mean square with nothing subtracted, so in a cell with a net moment it grows with the cell
T (K)   m, 512 spins  m, 1152 spins  m, 3072 spins  C (k_B a spin)  χ (μB/T a spin)  net moment / saturation  wavevector
0.0967  0.895         0.892          0.888          1.16            1.31             0.012                    0 0.5 0
0.128   0.855         0.854          0.849          0.99            1.36             0.014                    0 0.5 0
0.17    0.801         0.793          0.788          1.24            1.42             0.017                    0 0.5 0
0.226   0.712         0.704          0.694          1.42            1.47             0.020                    0 0.5 0
0.3     0.535         0.514          0.489          1.55            1.72             0.025                    0 0.5 0
0.398   0.227         0.168          0.113          0.90            1.49             0.027                    0 0.5 0.167
0.528   0.191         0.136          0.089          0.39            0.914            0.024                    0.062 0.5 0
0.701   0.179         0.124          0.080          0.22            0.648            0.024                    0 0.5 0.167

Peaks in that Monte Carlo, polymorph S103
spins  peak of m's variance (K)  maximum of smoothed C (K)  its height (k_B a spin)
512    0.33                      0.322                      2.04
1152   0.34                      0.322                      1.81
3072   0.32                      0.322                      2.05
peak of m's variance for 8 sets of couplings drawn from the fit's errors, each cooled through half as many temperatures, 512 spins (K): 0.32, 0.34, 0.32, 0.33, 0.32, 0.32, 0.33, 0.35
their standard deviation (K): 0.01
m at the lowest temperature (0.0133 K), from the smallest cell to the largest: 0.987, 0.986, 0.986
the largest cell's strongest wavevector at the 45 temperatures below the peak: 0 0.5 0 at 45
its highest m there: 0.986

The lowest order after its own relaxation in r²SCAN+U+D4, polymorph S103. A supercell has its own k-mesh, so this energy doesn't compare with the primitive cell's
state         atoms  volume (Å³ an atom)  space group  E (eV)         gap (eV)  moments (μB)
lowest order  64     22.323               Cc           -122843.66308  1.877     Ce +1.00,+0.99,+1.00,+0.99,-1.00,-0.99,-1.00,-0.99



Our DFT code, the run with spin–orbit coupling, polymorph S103. Fully relativistic potentials give this energy a zero of its own.
  R²SCAN+U gives a shell that isn't half full too little orbital moment, in an f shell by several times, so its orbital and total
  moments here are unreliable
Magnetization: |M| = 0.0000 μB,  M = (+0.0000, -0.0000, +0.0000) μB
E sigma→0 (E₀):  -122699.205825 eV
Magnetization: |M| = 0.0000 μB,  M = (+0.0000, -0.0000, -0.0000) μB
E sigma→0 (E₀):  -122699.205827 eV
--- Hubbard shell moments (per corrected site; Tr N in electrons; μ in μ_B) ---
  shell 0 (Ce): Tr N=1.1582  μ_S=(+1.0082, -0.0001, -0.0001)  μ_L=(-0.2084, -0.0022, +0.0033)  μ=(+0.7998, -0.0022, +0.0032)
  shell 1 (Ce): Tr N=1.1604  μ_S=(+1.0075, -0.0001, +0.0001)  μ_L=(-0.2063, +0.0012, -0.0030)  μ=(+0.8012, +0.0011, -0.0029)
  shell 2 (Ce): Tr N=1.1582  μ_S=(+1.0081, +0.0001, -0.0001)  μ_L=(-0.2083, +0.0021, +0.0033)  μ=(+0.7998, +0.0022, +0.0032)
  shell 3 (Ce): Tr N=1.1604  μ_S=(+1.0074, +0.0001, +0.0001)  μ_L=(-0.2063, -0.0013, -0.0032)  μ=(+0.8012, -0.0012, -0.0031)
  shell 4 (Ce): Tr N=1.1582  μ_S=(-1.0082, +0.0001, +0.0001)  μ_L=(+0.2084, +0.0022, -0.0033)  μ=(-0.7998, +0.0022, -0.0032)
  (the other shells' lines are left out)

Our DFT code, high-frequency dielectric tensor by linear response in HSE06, polymorph S103, and the hybrid's share of exact exchange
  5.109    0.006    0.074
  0.006    4.828    0.000
  0.076    0.000    5.187
3 / trace = 3 / 15.124 = 0.198
Our DFT code warned that the k-mesh looks too coarse for this response.

On the structure relaxed in r2SCAN+EpsX+D4, polymorph S103 (64 atoms, Cc, 22.248 Å³ an atom). The gaps are between the points of a coarse k-mesh, and so are upper limits
method and order                E (eV)         gap (eV)  net moment (μB)  moments (μB)
r2SCAN+EpsX+D4, lowest order    -122828.48953  3.584     0.0              Ce +0.99,+0.99,+0.99,+0.99,-0.99,-0.99,-0.99,-0.99
r2SCAN+EpsX+D4, parallel spins  -122828.48947  3.571     8.0              Ce +0.99,+0.99,+0.99,+0.99,+0.99,+0.99,+0.99,+0.99
HSE06+D4, lowest order          -122582.52271  3.127     0.0              Ce +0.99,+0.99,+0.99,+0.99,-0.99,-0.99,-0.99,-0.99

The lowest order's own cell after that relaxation, and its moments over 0.3 μB, polymorph S103
a =   0.0003   5.5205  -0.0000  (Å; length 5.520)
b =  -0.1699  -0.0001  12.8590  (Å; length 12.860)
c =  20.0584   0.0012  -0.0068  (Å; length 20.058)
element  fractional position   moment (μB)
Ce       0.4980 0.4452 0.2393  +0.99
Ce       0.9717 0.2038 0.3656  +0.99
Ce       0.5025 0.9452 0.2393  +0.99
Ce       0.0293 0.7038 0.3656  +0.99
Ce       0.9980 0.4452 0.7393  -0.99
Ce       0.4717 0.2038 0.8656  -0.99
Ce       0.0025 0.9452 0.7393  -0.99
Ce       0.5292 0.7038 0.8656  -0.99

Starting structure, polymorph S2, from a relaxation in r²SCAN+rVV10 that didn't meet its tolerances
atoms  volume (Å³ an atom)
48     21.513

Our DFT code, linear response in r²SCAN+U, polymorph S2, in a first state, with U in = Ce 4.0 eV, cell repeated 2×1×1
Crystal: 96 atoms, lattice volume = 2065.257 Å³
Ce (atom 42 and its equivalents): n₀ = 1.1306, χ₀ = -0.0502 eV⁻¹, χ = -0.0422 eV⁻¹, U = 3.767 eV
Ce (atom 43 and its equivalents): n₀ = 1.1208, χ₀ = -0.0462 eV⁻¹, χ = -0.0394 eV⁻¹, U = 3.748 eV
Ce (atom 44 and its equivalents): n₀ = 1.1200, χ₀ = -0.0430 eV⁻¹, χ = -0.0373 eV⁻¹, U = 3.539 eV
Ce (atom 45 and its equivalents): n₀ = 1.1186, χ₀ = -0.0437 eV⁻¹, χ = -0.0377 eV⁻¹, U = 3.659 eV
Ce (atom 46 and its equivalents): n₀ = 1.1208, χ₀ = -0.0446 eV⁻¹, χ = -0.0383 eV⁻¹, U = 3.650 eV
Ce (atom 47 and its equivalents): n₀ = 1.1217, χ₀ = -0.0458 eV⁻¹, χ = -0.0392 eV⁻¹, U = 3.714 eV

Our DFT code, linear response in r²SCAN+U, polymorph S2, in the lowest state of the search below, with U in = Ce 3.68 eV, cell repeated 2×1×1
Crystal: 96 atoms, lattice volume = 2065.257 Å³
Ce (atom 42 and its equivalents): n₀ = 1.1374, χ₀ = -0.0544 eV⁻¹, χ = -0.0449 eV⁻¹, U = 3.868 eV
Ce (atom 43 and its equivalents): n₀ = 1.1271, χ₀ = -0.0503 eV⁻¹, χ = -0.0421 eV⁻¹, U = 3.858 eV
Ce (atom 44 and its equivalents): n₀ = 1.1259, χ₀ = -0.0464 eV⁻¹, χ = -0.0397 eV⁻¹, U = 3.639 eV
Ce (atom 45 and its equivalents): n₀ = 1.1248, χ₀ = -0.0475 eV⁻¹, χ = -0.0403 eV⁻¹, U = 3.767 eV
Ce (atom 46 and its equivalents): n₀ = 1.1270, χ₀ = -0.0482 eV⁻¹, χ = -0.0409 eV⁻¹, U = 3.749 eV
Ce (atom 47 and its equivalents): n₀ = 1.1280, χ₀ = -0.0498 eV⁻¹, χ = -0.0418 eV⁻¹, U = 3.820 eV

U by element, polymorph S2. The U used comes from the state before the last search, as the mean over that element's sites, and the last column is how far it moves when recalculated in that search's lowest state
element  U used (eV)  from             change (eV)
Ce       3.68         linear response  0.1

Occupation-matrix control in r²SCAN+U, polymorph S2, Ce with 1 electrons: 11 of 11 starts converged (its two orbital bases give 11 distinct high-spin fillings), and the lowest 10 are listed.
  
start                above lowest (eV an ion)  gap (eV)  moments (μB)
↑ yz2, ↓ none        0.0000                    2.20      Ce |m| 0.97 to 0.98
↑ y(z2-x2), ↓ none   0.0000                    2.20      Ce |m| 0.97 to 0.98
↑ x(y2-z2), ↓ none   0.0001                    2.20      Ce |m| 0.97 to 0.98
↑ z(x2-y2), ↓ none   0.0001                    2.20      Ce |m| 0.97 to 0.98
↑ x(x2-3y2), ↓ none  0.0001                    2.20      Ce |m| 0.97 to 0.98
↑ y(3x2-y2), ↓ none  0.0001                    2.20      Ce |m| 0.97 to 0.98
↑ z3, ↓ none         0.0001                    2.20      Ce |m| 0.97 to 0.98
↑ xyz, ↓ none        0.0001                    2.20      Ce |m| 0.97 to 0.98
↑ xz2, ↓ none        0.0009                    2.26      Ce |m| 0.97 to 0.98
↑ y3, ↓ none         0.0010                    2.20      Ce |m| 0.97 to 0.98

The routes to the ground state at that U, polymorph S2. Each is named for its start, which the run is free to leave. The fillings tried have the nominal charge's count of electrons, or one within an electron of it. Where none of them beat the state that the search began with, an element's lowest filling is that state's
route                          E (eV)         gap (eV)  moments (μB)
lowest of all                  -92126.78389   2.251     Ce -0.99,+0.97,+0.98,-0.97,+0.98,+0.97
each element's lowest filling  -92126.78359   2.204     Ce +0.98,+0.97,+0.98,+0.97,+0.98,+0.97
Our code's search              -92126.78378   2.248     Ce +0.98,-0.97,+0.98,-0.97,+0.98,+0.97
U-ramping                      not converged            none

The state that goes on, after relaxation of the cell and atoms in r²SCAN+U+D4, polymorph S2
state      atoms  volume (Å³ an atom)  space group  E (eV)        gap (eV)  moments (μB)
filling 1  48     21.724               P1           -92132.33581  2.214     Ce +0.99,+0.97,+0.98,+0.97,+0.98,+0.97

The primitive cell to which the supercells and wavevectors below refer, and its spins, polymorph S2
a =   5.7062   0.0145  -0.0151  (Å; length 5.706)
b =  -0.4359  12.5712   0.0009  (Å; length 12.579)
c =  -1.8478  -5.6196  14.5398  (Å; length 15.697)
element  fractional position   moment (μB)
Ce       0.1267 0.3624 0.8996  +0.99
Ce       0.7569 0.9438 0.1043  +0.97
Ce       0.4804 0.3588 0.5602  +0.98
Ce       0.0814 0.9457 0.7705  +0.97
Ce       0.8142 0.3647 0.2321  +0.98
Ce       0.4084 0.9428 0.4409  +0.97

Collinear spin orders in r²SCAN+U, polymorph S2, with the occupation matrices held (which in tests changed such energies by up to about a third): the lowest 14 of 32, each against parallel spins in its own supercell (rows of the matrix on the primitive cell)
supercell    spins         above parallel (meV a primitive cell)  gap (eV)
110/020/001  uuduuddduddu  -0.629                                 2.23
200/010/001  uuduuddduddu  -0.605                                 2.23
200/010/001  uddduuduuudd  -0.583                                 2.23
110/020/001  uddduuduuudd  -0.557                                 2.23
200/010/001  uududddduduu  -0.493                                 2.23
200/010/001  udddduduuuud  -0.467                                 2.23
200/010/001  uduuuddudddu  -0.447                                 2.23
200/010/001  uuudddddduuu  -0.423                                 2.23
200/010/001  udududdududu  -0.412                                 2.23
200/010/001  uuuduudddudd  -0.384                                 2.23
200/010/001  uuuuuudddddd  -0.360                                 2.23
200/010/001  uduudududdud  -0.347                                 2.23
100/010/001  uduudd        -0.326                                 2.20
100/010/001  uuuudd        -0.315                                 2.17

The order that is called the lowest from here on, polymorph S2
uuduuddduddu in 110/020/001


Our DFT code, HSE06, polymorph S2, the lowest order, run in supercell 110/020/001
Crystal: 96 atoms, lattice volume = 2085.456 Å³
Magnetization: 0.0000 μB (348.0000 up, 348.0000 down)
Absolute magnetization: 12.8136 μB (∫|ρ↑−ρ↓|, with the PAW one-centre terms)
E sigma→0 (E₀):  -183847.470057 eV

Our DFT code, HSE06, polymorph S2, a rival (uddduuduuudd in 110/020/001), run in supercell 110/020/001
Crystal: 96 atoms, lattice volume = 2085.456 Å³
Magnetization: 0.0000 μB (348.0000 up, 348.0000 down)
Absolute magnetization: 12.8468 μB (∫|ρ↑−ρ↓|, with the PAW one-centre terms)
E sigma→0 (E₀):  -183847.470161 eV

That rival above the lowest order, polymorph S2. It is the closest among the orders that fit one supercell with the lowest, kept their moments before the hybrid and differ from it in the fitted pairs' alignments. The hybrid's difference is rounded to a hundredth of a meV
functional  meV a primitive cell
r²SCAN+U    0.072
HSE06       -0.050
other orders that lie below that rival in r²SCAN+U and weren't run in HSE06: 2, the nearest within 0.023 meV of the lowest



The lowest order after its own relaxation in r²SCAN+U+D4, polymorph S2. A supercell has its own k-mesh, so this energy doesn't compare with the primitive cell's
state         atoms  volume (Å³ an atom)  space group  E (eV)         gap (eV)  moments (μB)
lowest order  96     21.724               P1           -184264.66838  2.254     Ce |m| 0.97 to 0.99



Our DFT code, the run with spin–orbit coupling, polymorph S2. Fully relativistic potentials give this energy a zero of its own.
  R²SCAN+U gives a shell that isn't half full too little orbital moment, in an f shell by several times, so its orbital and total
  moments here are unreliable
Magnetization: |M| = 0.0000 μB,  M = (-0.0000, -0.0000, -0.0000) μB
E sigma→0 (E₀):  -184048.393742 eV
Magnetization: |M| = 0.0000 μB,  M = (+0.0000, -0.0000, -0.0000) μB
E sigma→0 (E₀):  -184048.393745 eV
--- Hubbard shell moments (per corrected site; Tr N in electrons; μ in μ_B) ---
  shell 0 (Ce): Tr N=1.1336  μ_S=(-0.9969, -0.0000, +0.0002)  μ_L=(+0.1975, +0.0007, -0.0074)  μ=(-0.7994, +0.0006, -0.0072)
  shell 1 (Ce): Tr N=1.1239  μ_S=(+0.9988, +0.0002, +0.0001)  μ_L=(-0.2015, -0.0011, -0.0013)  μ=(+0.7973, -0.0009, -0.0012)
  shell 2 (Ce): Tr N=1.1231  μ_S=(+0.9950, -0.0001, +0.0000)  μ_L=(-0.2031, +0.0010, +0.0045)  μ=(+0.7919, +0.0010, +0.0045)
  shell 3 (Ce): Tr N=1.1213  μ_S=(+0.9986, +0.0002, -0.0001)  μ_L=(-0.2035, -0.0041, +0.0028)  μ=(+0.7951, -0.0039, +0.0028)
  shell 4 (Ce): Tr N=1.1223  μ_S=(+0.9927, +0.0002, -0.0000)  μ_L=(-0.2063, -0.0031, +0.0070)  μ=(+0.7864, -0.0029, +0.0069)
  (the other shells' lines are left out)

Our DFT code, high-frequency dielectric response in HSE06, polymorph S2
The run left the spins that it started with, so it sets no share of exact exchange, and the final method is HSE06+D4.

On the structure relaxed in HSE06+D4, polymorph S2 (96 atoms, P1, 21.118 Å³ an atom). The gaps are between the points of a coarse k-mesh, and so are upper limits
method and order          E (eV)         gap (eV)  net moment (μB)  moments (μB)
HSE06+D4, lowest order    -183874.94817  3.179     0.0              Ce |m| 0.96 to 0.98
HSE06+D4, parallel spins  -183874.95081  3.121     12.0             Ce |m| 0.96 to 0.98

The lowest order's own cell after that relaxation, and its moments over 0.3 μB, polymorph S2
a =  11.3047   0.0157  -0.0123  (Å; length 11.305)
b =  -5.2061 -12.4816   0.0006  (Å; length 13.524)
c =   1.8015   5.5675 -14.3759  (Å; length 15.521)
element  fractional position   moment (μB)
Ce       0.8817 0.6373 0.0996  +0.98
Ce       0.9066 0.0566 0.8952  +0.96
Ce       0.0619 0.6414 0.4393  -0.98
Ce       0.5692 0.0551 0.2292  +0.96
Ce       0.2255 0.6354 0.7672  +0.98
Ce       0.7335 0.0577 0.5588  -0.96
Ce       0.3817 0.6373 0.0996  -0.98
Ce       0.4066 0.0566 0.8952  -0.96
Ce       0.5619 0.6414 0.4393  +0.98
Ce       0.0692 0.0551 0.2292  -0.96
Ce       0.7255 0.6354 0.7672  -0.98
Ce       0.2335 0.0577 0.5588  +0.96

Starting structure, polymorph S29, as r²SCAN+rVV10 relaxed it
atoms  volume (Å³ an atom)
32     22.310

Our DFT code, linear response in r²SCAN+U, polymorph S29, in a first state, with U in = Ce 4.0 eV, cell repeated 2×1×1
Crystal: 64 atoms, lattice volume = 1427.862 Å³
The response gave no U.

Mean energy of the shell's filled levels (eV), polymorph S29, and the U at which r²SCAN+U meets HSE06: U in + (HSE06 − at U in) / (at U in + 1 − at U in)
element  measured from                      HSE06  at U in  at U in + 1  U (eV)
Ce       the mean of the filled S p levels  1.838  0.961    0.428        2.36

Our DFT code, linear response in r²SCAN+U, polymorph S29, in the lowest state of an earlier search, with U in = Ce 2.36 eV, cell repeated 2×1×1
Crystal: 64 atoms, lattice volume = 1427.862 Å³
Ce (atom 28 and its equivalents): n₀ = 1.1560, χ₀ = -0.0677 eV⁻¹, χ = -0.0529 eV⁻¹, U = 4.110 eV
Ce (atom 29 and its equivalents): n₀ = 1.1645, χ₀ = -0.0758 eV⁻¹, χ = -0.0571 eV⁻¹, U = 4.306 eV

Our DFT code, linear response in r²SCAN+U, polymorph S29, in the lowest state of an earlier search, with U in = Ce 4.21 eV, cell repeated 2×1×1
Crystal: 64 atoms, lattice volume = 1427.862 Å³
Ce (atom 28 and its equivalents): n₀ = 1.1160, χ₀ = -0.0422 eV⁻¹, χ = -0.0367 eV⁻¹, U = 3.520 eV
Ce (atom 29 and its equivalents): n₀ = 1.1214, χ₀ = -0.0464 eV⁻¹, χ = -0.0396 eV⁻¹, U = 3.685 eV

Our DFT code, linear response in r²SCAN+U, polymorph S29, in the lowest state of the search below, with U in = Ce 3.6 eV, cell repeated 2×1×1
Crystal: 64 atoms, lattice volume = 1427.862 Å³
Ce (atom 28 and its equivalents): n₀ = 1.1277, χ₀ = -0.0491 eV⁻¹, χ = -0.0415 eV⁻¹, U = 3.714 eV
Ce (atom 29 and its equivalents): n₀ = 1.1339, χ₀ = -0.0543 eV⁻¹, χ = -0.0448 eV⁻¹, U = 3.894 eV

U by element, polymorph S29. The U used comes from the state before the last search, as the mean over that element's sites, and the last column is how far it moves when recalculated in that search's lowest state
element  U used (eV)  from             change (eV)
Ce       3.6          linear response  0.2
